# Self-consistent phonons for S2: Co12PbO19

Its self-consistent runs, the preliminary ones and those for corrections included. Energies and band edges depend on the cutoff and k-points, and different programs and functionals share no zero
| Program | Functional | Cutoff (eV) | Cell | Å³/atom | k-points | Energy (eV) | Pressure (GPa) | Largest force (eV/Å) |
| --- | --- | --- | --- | --- | --- | --- | --- | --- |
| Our DFT code | r2scan+rvv10 (spin) | 500 | Pb1Co12O19 | 9.512 | 7 | −84275.61286 | −0.497 | 0.1315 |
| Our DFT code | r2scan+rvv10 (spin) | 500 | Pb1Co12O19 | 9.505 | 28 | −84275.62087 | −0.002 | 0.0047 |
| Our DFT code | r2scan+rvv10 (spin) | 500 | Pb1Co12O19 | 9.505 | 44 | −84275.62038 | −0.001 | 0.0204 |
| Our DFT code | r2scan+rvv10 (spin) | 500 | Pb1Co12O19 | 9.505 | 54 | −84275.63299 | 0.013 | 0.0629 |
| Our DFT code | r2scan+rvv10 (spin) | 500 | Pb3Co36O57 | 9.611 | 18 | −252821.68957 | −1.026 | 3.2800 |
| Our DFT code | r2scan+rvv10 (spin) | 500 | Pb3Co36O57 | 9.611 | 18 | −252821.82451 | −0.415 | 3.6721 |
| Our DFT code | r2scan+rvv10 (spin) | 500 | Pb3Co36O57 | 9.611 | 18 | −252821.64690 | −0.984 | 3.9108 |
| Our DFT code | r2scan+rvv10 (spin) | 500 | Pb3Co36O57 | 9.611 | 18 | −252821.62710 | −1.274 | 2.9437 |
| Our DFT code | r2scan+rvv10 (spin) | 500 | Pb3Co36O57 | 9.611 | 18 | −252822.56441 | −1.304 | 2.2774 |
| Our DFT code | r2scan+rvv10 (spin) | 500 | Pb3Co36O57 | 9.611 | 18 | −252821.44384 | −1.806 | 3.6077 |
| Our DFT code | r2scan+rvv10 (spin) | 500 | Pb3Co36O57 | 9.611 | 18 | −252821.20541 | 0.544 | 3.4412 |
| Our DFT code | r2scan+rvv10 (spin) | 500 | Pb3Co36O57 | 9.611 | 18 | −252821.67933 | −0.170 | 3.2053 |
| Our DFT code | r2scan+rvv10 (spin) | 500 | Pb3Co36O57 | 9.611 | 18 | −252821.12671 | −0.188 | 4.6037 |
| Our DFT code | r2scan+rvv10 (spin) | 500 | Pb3Co36O57 | 9.611 | 18 | −252821.22002 | −0.432 | 3.2039 |
| Our DFT code | r2scan+rvv10 (spin) | 500 | Pb3Co36O57 | 9.611 | 18 | −252820.95717 | −0.334 | 4.4189 |
| Our DFT code | r2scan+rvv10 (spin) | 500 | Pb3Co36O57 | 9.611 | 18 | −252821.91715 | −1.475 | 3.4322 |
| Our DFT code | r2scan+rvv10 (spin) | 500 | Pb3Co36O57 | 9.611 | 18 | −252821.59915 | −0.264 | 3.9626 |
| Our DFT code | r2scan+rvv10 (spin) | 500 | Pb3Co36O57 | 9.611 | 18 | −252822.58544 | −1.040 | 3.1616 |
